# Carrier masses: Hg3Bi5Cl28, polymorph S81

The nominal charges in Hg3Bi5Cl28 are Hg +1, Bi +5 and Cl -1.

Band edges (VASP, r²SCAN without spin–orbit coupling; interpolated by BoltzTraP2)
| State | Share that it stands for at 300 K | k-points | Valence top (eV) | Conduction bottom (eV) | Gap (eV) | Fit's miss at held-out points (meV) |
| --- | --- | --- | --- | --- | --- | --- |
| S81 | 1.00 | 76 | 0.743 | 1.925 | 1.182 | 0.9 |

Spins
No Hubbard term is added. No atom of the relaxed cell has over 0.4 μB. This run started from those small moments, and the cell ended with 1.0 μB. That state is kept at every temperature. That parts the two spins' edges by 1 meV for holes and over 1.2 eV for electrons. Once heat disorders the moments both spins would count alike, which can double a band's effective density of states and add up to (k/e) ln 2 to the size of its Seebeck coefficient.

Effective masses at 300 K and a net doping of 10¹⁷ per cm³, in mₑ (BoltzTraP2; the conductivity mass is the harmonic mean of three perpendicular axes; k and [u v w], a lattice direction within 8°, refer to the cell that was run, which may be oblique and unlike the conventional one, and directions in round brackets are Cartesian in its frame; ± is the largest change with a tenth of the k-points left out)
| State | Carriers | Edge at k | Valleys there, with spin | Band's width (eV) | Conductivity mass | Lightest | Heaviest | Density-of-states mass |
| --- | --- | --- | --- | --- | --- | --- | --- | --- |
| S81 | holes | (0, 0, 0) | 2 | 0.03 | over 30 | 24 along [0 1 0] | over 30 along [0 0 1] | flat |
| S81 | electrons | (0, 0, 0) | 1 | 0.04 | over 30 | 20 along [1 0 0] | over 30 along (0.00, 0.94, −0.34) | flat |

The undoped crystal, with the gap for atoms at rest as these bands have it
| State | T (K) | Gap (eV) | N_c (per cm³) | N_v (per cm³) | Carriers of each kind (per cm³) |
| --- | --- | --- | --- | --- | --- |
| S81 | 300 | 1.18 | 5.4×10²⁰ | 1.3×10²¹ | 9.8×10¹⁰ |
| S81 | 600 | 1.18 | 7.1×10²⁰ | 2.4×10²¹ | 1.4×10¹⁶ |
| S81 | 900 | 1.18 | 7.9×10²⁰ | 3.4×10²¹ | 8.0×10¹⁷ |

No mobility from the Boltzmann equation
For holes and electrons: Moments that heat has disordered would scatter the carriers and change their bands, which this calculation leaves out.

Wall time and hardware
VASP, r²SCAN, the density and the bands at 76 k-points, with their fit; 36 atoms; 2092 s on 60 CPUs (AMD EPYC)
BoltzTraP2, four fits of the bands with their transport sums; 36 atoms; 22 s on 4 CPUs (AMD EPYC)
BoltzTraP2, one fit with the sums for the Hall factor; 36 atoms; 9 s on 16 CPUs (AMD EPYC)
